# Inelastic neutron scattering: Na4MnSiPt2Pb4CSeF36, polymorph S72

The nominal charges in Na4MnSiPt2Pb4CSeF36 are Na +1, Mn +4, Si +4, Pt +4, Pb +2, C +4, Se +4 and F -1.

Inelastic neutron scattering of polymorph S72: peaks of a powder's coherent one-phonon spectrum at 20 K, from the learned potential's phonons, averaged over Q from 2 to 10 1/Å
A peak is a bin, 1.29 meV wide, that stands over three combined standard errors above the dip between it and any higher one. The search starts after the first bin that lies wholly above 0.1 THz, and at most the ten highest are listed.
| Energy (meV) | THz | S (fm² per meV and atom) | Standard error of S over ten batches of directions |
| --- | --- | --- | --- |
| 4.5 | 1.09 | 0.3487 | ±0.0029 |
| 12.3 | 2.97 | 0.1546 | ±0.0013 |
| 30.3 | 7.34 | 0.0595 | ±0.0007 |
| 40.7 | 9.83 | 0.0319 | ±0.0003 |
| 49.7 | 12.02 | 0.0299 | ±0.0004 |
| 54.9 | 13.27 | 0.0162 | ±0.0002 |
| 60.0 | 14.52 | 0.0159 | ±0.0005 |
| 67.8 | 16.39 | 0.0190 | ±0.0002 |
| 72.9 | 17.64 | 0.0146 | ±0.0002 |
| 78.1 | 18.89 | 0.0258 | ±0.0002 |

Limits and warnings
The bars cover the sampling alone. Incoherent scattering, absorption, scattering by several phonons and the modes' widths are left out, as is which Q and E an instrument can reach.
With the force constants interpolated between the supercell's own wave vectors, S72 has imaginary modes down to 0.22i THz, which are left out of any sum that meets them. At q = (0, 1/8, 1/8) in the conventional cell's reciprocal axes, interpolation gives 0.22i THz, and a supercell that holds that wave vector gives 0.23 THz. So that mode is an artefact of the interpolation.
In S72 45% of the rms force at 300 K isn't harmonic, so its values at that temperature and above are rough.
No separate long-range electric term is added to the phonons, so the splitting of longitudinal from transverse optical modes is missing at Γ and rough near it.
The potential has no spins, and magnetic scattering is left out.

Wall time and hardware
The phonons, the pair distributions and the neutron spectra together, in the learned potential, for S72 (50 atoms in the cell): 85 s on one H100 and 20 CPU cores, both shared with up to five other calculations.
